# Phonons of SnSe2 in DFT: Si3Sn2Se9O

Calculated with VASP (r²SCAN+rVV10) and phonopy.

## The displacements

| Run | Atom | Displacement (Å) | Energy above the undisplaced cell (meV) | Restoring force over displacement (eV/Å²) | Electronic steps |
| --- | --- | --- | --- | --- | --- |
| 1 | Se 1 | −0.0095 −0.0083 0.0155 | 1.96 | 7.264 | 14 |
| 2 | Sn 29 | −0.0095 −0.0083 0.0155 | 1.67 | 8.368 | 14 |
| 3 | Se 1 | 0.0095 0.0083 −0.0155 | 0.89 | 6.945 | 14 |
| 4 | Sn 29 | 0.0095 0.0083 −0.0155 | 1.67 | 8.375 | 12 |

## The run that the report quotes

```
DAV:   8    -0.755347233817E+03    0.70915E-04   -0.23557E-05  4680   0.786E-02    0.151E-02
DAV:   9    -0.755347042257E+03    0.19156E-03   -0.86225E-06  3872   0.969E-02    0.631E-03
DAV:  10    -0.755347088588E+03   -0.46331E-04   -0.28272E-06  2648   0.341E-02    0.168E-03
DAV:  11    -0.755347083371E+03    0.52165E-05   -0.11638E-06  2432   0.268E-02    0.839E-04
DAV:  12    -0.755347081967E+03    0.14042E-05   -0.10187E-06  2432   0.159E-02    0.916E-04
DAV:  13    -0.755347084730E+03   -0.27626E-05   -0.89561E-07  2432   0.168E-02    0.547E-04
DAV:  14    -0.755347085048E+03   -0.31809E-06   -0.73920E-07  2432   0.124E-02
   1 F= -.75534709E+03 E0= -.75534709E+03  d E =-.521751E-15
```

```
  FREE ENERGIE OF THE ION-ELECTRON SYSTEM (eV)
  ---------------------------------------------------
  free  energy   TOTEN  =      -755.34708505 eV

  energy  without entropy=     -755.34708505  energy(sigma->0) =     -755.34708505
 POSITION                                       TOTAL-FORCE (eV/Angst)
 -----------------------------------------------------------------------------------
     -5.76340     -5.54493      4.69511         0.056495      0.048453     -0.161674
     -1.91796     -5.53667      4.67958        -0.010851      0.002125     -0.039449
      1.91796     -5.53667      4.67958         0.000111     -0.002524     -0.038417
      5.75388     -5.53667      4.67958        -0.004142     -0.011030     -0.040205
      0.00000     -2.21467      4.67958        -0.003107     -0.005260     -0.036417
      3.83592     -2.21467      4.67958         0.000957     -0.000496     -0.036825
      0.00000     -8.85868      4.67958        -0.004091     -0.001014     -0.037234
     -5.75388     -5.53667     10.93169        -0.000011      0.000184     -0.035533
     -1.91796     -5.53667     10.93169        -0.000219      0.000789     -0.034732
      1.91796     -5.53667     10.93169        -0.000029      0.000470     -0.034835
      5.75388     -5.53667     10.93169         0.000449     -0.000489     -0.034700
      0.00000     -2.21467     10.93169        -0.000511     -0.000121     -0.035201
      3.83592     -2.21467     10.93169         0.000754     -0.000690     -0.034920
      0.00000     -8.85868     10.93169        -0.000110      0.000063     -0.034986
      1.91796     -7.75134      1.57253         0.001216     -0.000560      0.035828
     -3.83592     -4.42934      1.57253        -0.003315     -0.001798      0.037886
     -0.00000     -4.42934      1.57253        -0.000542     -0.000619      0.035116
      3.83592     -4.42934      1.57253         0.000085     -0.000286      0.035326
      7.67184     -4.42934      1.57253        -0.000488     -0.000407      0.035274
      1.91796     -1.10733      1.57253         0.000040      0.000670      0.035163
     -1.91796     -7.75134      1.57253         0.000234      0.000530      0.035163
      1.91796     -7.75134      7.82464        -0.008650      0.008916      0.044160
     -3.83592     -4.42934      7.82464         0.003180      0.002405      0.033562
     -0.00000     -4.42934      7.82464        -0.000473     -0.000561      0.033284
      3.83592     -4.42934      7.82464         0.000861     -0.000546      0.034011
      7.67184     -4.42934      7.82464        -0.002969     -0.000601      0.035712
      1.91796     -1.10733      7.82464         0.002428     -0.013955      0.046955
     -1.91796     -7.75134      7.82464         0.000829      0.000105      0.034925
      0.00000      0.00000      0.00000         0.000314      0.000074     -0.000360
     -3.83592     -6.64401      0.00000        -0.000385     -0.001320     -0.000369
      0.00000     -6.64401      0.00000         0.000770      0.000139     -0.000215
      3.83592     -6.64401      0.00000        -0.000213     -0.000540     -0.000363
     -1.91796     -3.32200      0.00000         0.000903      0.001215     -0.000815
      1.91796     -3.32200      0.00000        -0.000317     -0.000360     -0.000862
      5.75388     -3.32200      0.00000        -0.000269      0.001386     -0.000628
      0.00000      0.00000      6.25211        -0.043398     -0.026883      0.051470
     -3.83592     -6.64401      6.25211         0.014874     -0.018507      0.028068
      0.00000     -6.64401      6.25211         0.004144     -0.004148      0.008766
      3.83592     -6.64401      6.25211        -0.005812      0.013755      0.023616
     -1.91796     -3.32200      6.25211         0.003232      0.001216      0.003901
      1.91796     -3.32200      6.25211        -0.000956      0.005745      0.005865
      5.75388     -3.32200      6.25211        -0.001015      0.004474      0.004690
 -----------------------------------------------------------------------------------
    total drift:                               -0.000345      0.000074      0.000305
```

## Frequencies at the wave vectors that the supercell holds, in THz

(0.000, 0.000, 0.500): 0.66 0.66 1.03 3.36 3.36 4.59 4.59 5.59 7.75

(0.429, −0.143, 0.500): 1.53 2.59 3.44 3.91 4.30 5.02 5.16 5.63 6.28

(−0.429, 0.143, 0.000): 1.57 2.55 3.50 3.72 4.42 5.06 5.21 5.54 6.36

Further known sources of error: the phonons' missing dipole–dipole term.
